# A search for the easiest sulfiding for F1-1: Na15TaVSbO15

Its self-consistent runs, the preliminary ones and those for corrections included. Energies and band edges depend on the cutoff and k-points, and different programs and functionals share no zero
| Program | Functional | Cutoff (eV) | Cell | Å³/atom | k-points | Energy (eV) | Pressure (GPa) | Largest force (eV/Å) |
| --- | --- | --- | --- | --- | --- | --- | --- | --- |
| VASP | r2scan+rvv10 (spin) | 500 | Na2O1 | 13.767 | 10 | −16.54426 |  | 0.0000 |
| VASP | r2scan+rvv10 | 600 | Na2O1 | 13.576 | 8 | −16.54384 | −0.016 | 0.0000 |
| VASP | r2scan+rvv10 | 600 | Na2O1 | 13.576 | 29 | −16.54560 | 0.182 | 0.0000 |
| VASP | r2scan+rvv10 (spin) | 500 | Na10Sb2O10 | 13.787 | 8 | −179.69663 |  | 0.0956 |
| VASP | r2scan+rvv10 | 600 | Na10Sb2O10 | 13.542 | 6 | −179.70047 | 0.100 | 0.0155 |
| VASP | r2scan+rvv10 | 600 | Na10Sb2O10 | 13.542 | 22 | −179.70322 | 0.138 | 0.0232 |
| VASP | r2scan+rvv10 (spin) | 500 | Na12Ta4O16 | 12.094 | 8 | −416.73594 |  | 0.1168 |
| VASP | r2scan+rvv10 | 600 | Na12Ta4O16 | 11.899 | 6 | −416.77790 | −0.014 | 0.0225 |
| VASP | r2scan+rvv10 | 600 | Na12Ta4O16 | 11.899 | 24 | −416.77931 | −0.016 | 0.0216 |
| VASP | r2scan+rvv10 (spin) | 500 | Na20V4O20 | 14.091 | 5 | −337.13320 |  | 0.4589 |
| VASP | r2scan+rvv10 | 600 | Na20V4O20 | 13.364 | 4 | −337.52496 | 0.076 | 0.0226 |
| VASP | r2scan+rvv10 | 600 | Na20V4O20 | 13.364 | 15 | −337.52640 | 0.158 | 0.0213 |
| VASP | r2scan+rvv10 | 600 | S1H2 | 650.000 | 1 | −14.82476 | −0.001 | 0.0002 |
| VASP | r2scan+rvv10 | 600 | O1H2 | 650.000 | 1 | −15.06425 | −0.002 | 0.0013 |
| VASP | r2scan+rvv10 | 600 | O1H2 | 650.000 | 1 | −15.06426 | −0.002 | 0.0012 |
| VASP | r2scan+rvv10 (spin) | 500 | Na2S1 | 22.973 | 8 | −18.23561 |  | 0.0000 |
| VASP | r2scan+rvv10 | 600 | Na2S1 | 22.516 | 8 | −18.23830 | 0.044 | 0.0000 |
| VASP | r2scan+rvv10 | 600 | Na2S1 | 22.516 | 20 | −18.24119 | 0.156 | 0.0000 |
| VASP | r2scan+rvv10 (spin) | 500 | Na6Sb2O8 | 12.112 | 14 | −146.60357 |  | 0.0642 |
| VASP | r2scan+rvv10 | 600 | Na6Sb2O8 | 11.930 | 8 | −146.61777 | −0.011 | 0.0167 |
| VASP | r2scan+rvv10 | 600 | Na6Sb2O8 | 11.930 | 40 | −146.62028 | −0.017 | 0.0120 |
| VASP | r2scan+rvv10 (spin) | 500 | Na5Sb1O5 | 12.900 | 13 | −89.80370 |  | 0.0378 |
| VASP | r2scan+rvv10 | 600 | Na5Sb1O5 | 12.758 | 12 | −89.80881 | −0.007 | 0.0055 |
| VASP | r2scan+rvv10 | 600 | Na5Sb1O5 | 12.758 | 53 | −89.81006 | 0.115 | 0.0053 |
| VASP | r2scan+rvv10 (spin) | 500 | Na6V2O8 | 14.635 | 10 | −135.35371 |  | 0.3626 |
| VASP | r2scan+rvv10 | 600 | Na6V2O8 | 14.400 | 8 | −135.41497 | −0.027 | 0.0154 |
| VASP | r2scan+rvv10 | 600 | Na6V2O8 | 14.400 | 26 | −135.41459 | 0.075 | 0.0152 |
